# A search for the first reaction for F1-1: K2Ti3Al4SN8

Its self-consistent runs, the preliminary ones and those for corrections included. Energies and band edges depend on the cutoff and k-points, and different programs and functionals share no zero
| Program | Functional | Cutoff (eV) | Cell | Å³/atom | k-points | Energy (eV) | Pressure (GPa) | Largest force (eV/Å) |
| --- | --- | --- | --- | --- | --- | --- | --- | --- |
| VASP | r2scan+rvv10 (spin) | 500 | N4 | 22.291 | 15 | −36.05273 |  | 0.8849 |
| VASP | r2scan+rvv10 | 600 | N4 | 20.298 | 9 | −36.10098 | 0.019 | 0.0264 |
| VASP | r2scan+rvv10 | 600 | N4 | 20.013 | 9 | −36.10137 | 0.050 | 0.0315 |
| VASP | r2scan+rvv10 | 600 | N4 | 20.013 | 39 | −36.10162 | −0.013 | 0.0309 |
| VASP | r2scan+rvv10 (spin) | 500 | Al2N2 | 10.408 | 21 | −38.05245 |  | 0.0016 |
| VASP | r2scan+rvv10 | 600 | Al2N2 | 10.348 | 15 | −38.04971 | 0.057 | 0.0006 |
| VASP | r2scan+rvv10 | 600 | Al2N2 | 10.348 | 56 | −38.05494 | 0.065 | 0.0033 |
| VASP | r2scan+rvv10 (spin) | 500 | K2S1 | 33.554 | 8 | −27.95380 |  | 0.0000 |
| VASP | r2scan+rvv10 | 600 | K2S1 | 33.127 | 4 | −27.95543 | −0.007 | 0.0000 |
| VASP | r2scan+rvv10 | 600 | K2S1 | 33.127 | 16 | −27.95794 | 0.028 | 0.0000 |
| VASP | r2scan+rvv10 (spin) | 500 | Ti8N9 | 9.899 | 18 | −233.16408 |  | 0.4894 |
| VASP | r2scan+rvv10 | 600 | Ti8N9 | 9.785 | 31 | −233.29630 | 0.032 | 0.0178 |
| VASP | r2scan+rvv10 (spin) | 500 | Ti8N9 | 9.785 | 74 | −233.20697 |  | 0.0440 |
| VASP | r2scan+rvv10 | 500 | Ti8N9 | 9.785 | 74 | −233.20697 |  | 0.0424 |
| VASP | r2scan+rvv10 | 600 | Ti8N9 | 9.785 | 146 | −233.30367 | 0.005 | 0.0465 |
| VASP | r2scan+rvv10 (spin) | 500 | Si8C8 | 10.349 | 7 | −153.65641 |  | 0.0228 |
| VASP | r2scan+rvv10 | 600 | Si8C8 | 10.296 | 5 | −153.57508 | 0.012 | 0.0018 |
| VASP | r2scan+rvv10 | 600 | Si8C8 | 10.296 | 28 | −153.70721 | −0.020 | 0.0181 |
| VASP | r2scan+rvv10 (spin) | 500 | Si1C1 | 10.343 | 16 | −19.20202 |  | 0.0000 |
| VASP | r2scan+rvv10 | 600 | Si1C1 | 10.300 | 10 | −19.17988 | 0.014 | 0.0000 |
| VASP | r2scan+rvv10 | 600 | Si1C1 | 10.300 | 47 | −19.21317 | −0.073 | 0.0000 |
| VASP | r2scan+rvv10 (spin) | 500 | Si16C16 | 10.354 | 7 | −307.31152 |  | 0.0319 |
| VASP | r2scan+rvv10 | 600 | Si16C16 | 10.295 | 5 | −307.14578 | 0.015 | 0.0020 |
| VASP | r2scan+rvv10 | 600 | Si16C16 | 10.295 | 14 | −307.41303 | −0.006 | 0.0165 |
| VASP | r2scan+rvv10 (spin) | 500 | Si6N8 | 10.392 | 12 | −142.76376 |  | 0.0188 |
| VASP | r2scan+rvv10 | 600 | Si6N8 | 10.355 | 8 | −142.75954 | 0.007 | 0.0038 |
| VASP | r2scan+rvv10 | 600 | Si6N8 | 10.355 | 24 | −142.77271 | 0.029 | 0.0077 |
| VASP | r2scan+rvv10 (spin) | 500 | Ti1N1 | 9.537 | 16 | −27.94868 |  | 0.0000 |
| VASP | r2scan+rvv10 | 600 | Ti1N1 | 9.415 | 47 | −27.94962 | 0.176 | 0.0000 |
| VASP | r2scan+rvv10 (spin) | 500 | Ti1N1 | 9.415 | 84 | −27.94027 |  | 0.0000 |
| VASP | r2scan+rvv10 | 500 | Ti1N1 | 9.415 | 84 | −27.94027 |  | 0.0000 |
| VASP | r2scan+rvv10 | 600 | Ti1N1 | 9.415 | 195 | −27.94823 | 0.200 | 0.0000 |
| VASP | r2scan+rvv10 (spin) | 500 | C1N5Ti6 | 9.698 | 15 | −166.70014 |  | 0.3757 |
| VASP | r2scan+rvv10 | 600 | C1N5Ti6 | 9.529 | 24 | −166.81749 | 0.066 | 0.0334 |
| VASP | r2scan+rvv10 (spin) | 500 | C1N5Ti6 | 9.529 | 68 | −166.75967 |  | 0.0435 |
| VASP | r2scan+rvv10 | 500 | C1N5Ti6 | 9.529 | 68 | −166.75967 |  | 0.0433 |
| VASP | r2scan+rvv10 | 600 | C1N5Ti6 | 9.529 | 130 | −166.81274 | 0.073 | 0.0725 |
| VASP | r2scan+rvv10 (spin) | 500 | C2N2Ti4 | 9.788 | 12 | −109.82266 |  | 0.1185 |
| VASP | r2scan+rvv10 | 600 | C2N2Ti4 | 9.730 | 18 | −109.82640 | 0.265 | 0.0121 |
| VASP | r2scan+rvv10 (spin) | 500 | C2N2Ti4 | 9.730 | 38 | −109.78957 |  | 0.0026 |
| VASP | r2scan+rvv10 | 500 | C2N2Ti4 | 9.730 | 38 | −109.78957 |  | 0.0075 |
| VASP | r2scan+rvv10 | 600 | C2N2Ti4 | 9.730 | 66 | −109.86760 | 0.058 | 0.0445 |
